# Searches of neighbouring compositions: KV12Ag2Au9O36

DFT here is VASP in r²SCAN+rVV10. “The potential” is a learned interatomic potential.

VAuO4, as DFT relaxed it:
P21/c; a 5.378, b 9.903, c 6.955, α 90.0, β 125.9, γ 90.0
V 4e 0.306 0.751 0.845
Au 2c 0.000 0.500 0.000
Au 2a 0.000 0.500 0.500
O 4e 0.027 0.904 0.764
O 4e 0.363 0.596 0.763
O 4e 0.813 0.319 0.968
O 4e 0.359 0.311 0.472
V has 5 O at 1.59–1.99 Å, not counting any longer bonds; Au has 4 O at 1.96–2.01 Å.

The relaxation of VAuO4 on the coarser k-mesh, printed by the script:
step   energy/eV  volume/Å³  force/(eV/Å)  pressure/GPa  cycles
   1  -389.65743    303.779        0.3121          0.17      19
   2  -389.65716    297.713        0.3173         1.307      15
   3  -389.70234    300.187        0.0548         0.024      13
   4  -389.70528    299.587        0.0467         0.068      12
   5  -389.70579    299.841        0.0156        -0.091      12

VASP's OSZICAR for VAuO4, on the final 5×4×3 k-mesh:
       N       E                     dE             d eps       ncg     rms          rms(c)
DAV:   1    -0.391194435086E+03   -0.39119E+03   -0.52493E+00 11480   0.439E+01    0.107E+01
DAV:   2    -0.392270372589E+03   -0.10759E+01   -0.52441E+00 11464   0.558E+01    0.164E+01
DAV:   3    -0.389693066727E+03    0.25773E+01   -0.17134E+00 10936   0.417E+01    0.414E+00
DAV:   4    -0.389729242674E+03   -0.36176E-01   -0.28902E-01 11832   0.782E+00    0.234E+00
DAV:   5    -0.389714581987E+03    0.14661E-01   -0.49425E-02 12040   0.343E+00    0.116E+00
DAV:   6    -0.389705699019E+03    0.88830E-02   -0.16356E-02 12312   0.217E+00    0.328E-01
DAV:   7    -0.389706174126E+03   -0.47511E-03   -0.51376E-03 11640   0.734E-01    0.346E-01
DAV:   8    -0.389706114442E+03    0.59684E-04   -0.33231E-04 11352   0.247E-01    0.343E-01
DAV:   9    -0.389705970950E+03    0.14349E-03   -0.19753E-04 10728   0.103E-01    0.126E-01
DAV:  10    -0.389705908699E+03    0.62252E-04   -0.13815E-04  8592   0.102E-01    0.400E-02
DAV:  11    -0.389705910964E+03   -0.22659E-05   -0.13990E-04 10728   0.106E-01    0.446E-02
DAV:  12    -0.389705905679E+03    0.52859E-05   -0.83936E-06  5104   0.568E-02
   1 F= -.38970591E+03 E0= -.38970591E+03  d E =-.808620E-99

KV6AgO16, as DFT relaxed it:
P1; a 7.169, b 8.848, c 9.729, α 80.4, β 79.4, γ 78.3
K 0.900 0.011 0.985
K 0.396 0.989 0.017
V 0.538 0.180 0.268
V 0.291 0.479 0.875
V 0.058 0.855 0.450
V 0.210 0.144 0.551
V 0.469 0.518 0.127
V 0.761 0.819 0.733
V 0.037 0.182 0.268
V 0.791 0.480 0.874
V 0.557 0.855 0.451
V 0.710 0.145 0.550
V 0.968 0.521 0.126
V 0.262 0.817 0.733
Ag 0.887 0.500 0.500
Ag 0.386 0.499 0.500
O 0.762 0.174 0.323
O 0.569 0.957 0.283
O 0.020 0.521 0.920
O 0.573 0.202 0.098
O 0.300 0.603 0.712
O 0.287 0.887 0.500
O 0.343 0.306 0.840
O 0.160 0.327 0.572
O 0.110 0.673 0.429
O 0.419 0.691 0.163
O 0.481 0.112 0.502
O 0.458 0.395 0.289
O 0.721 0.797 0.903
O 0.240 0.480 0.081
O 0.692 0.043 0.718
O 0.010 0.825 0.679
O 0.262 0.175 0.322
O 0.073 0.957 0.283
O 0.521 0.519 0.920
O 0.071 0.202 0.099
O 0.799 0.604 0.712
O 0.788 0.887 0.499
O 0.846 0.308 0.837
O 0.660 0.327 0.572
O 0.608 0.672 0.429
O 0.917 0.694 0.160
O 0.981 0.113 0.501
O 0.957 0.396 0.289
O 0.223 0.797 0.903
O 0.741 0.479 0.080
O 0.189 0.042 0.718
O 0.510 0.825 0.678
K has 9 O at 2.75–3.30 Å; V has 5 O at 1.58–2.17 Å (uncounted ones from 2.24); Ag has 6 O at 2.32–2.39 Å.

The relaxation of KV6AgO16 on the coarser k-mesh, printed by the script:
step   energy/eV  volume/Å³  force/(eV/Å)  pressure/GPa  cycles
   1  -543.64359    600.938        0.5741        -1.511      13
   2  -543.64664    592.485        0.5726        -1.059      14
   3  -543.78563    587.193        0.3284        -0.079      14
   4   -543.8237    590.238        0.1209        -0.038      14
   5  -543.81436    590.231        0.1867         0.007      14
   6  -543.83466    587.218        0.0866         0.129      14
   7  -543.83786    588.551        0.0643         0.033      13
   8  -543.83984    588.693         0.026         -0.01      13

VASP's OSZICAR for KV6AgO16, on the final 4×3×3 k-mesh:
       N       E                     dE             d eps       ncg     rms          rms(c)
DAV:   1    -0.546890029251E+03   -0.54689E+03   -0.13922E+01 17992   0.404E+01    0.118E+01
DAV:   2    -0.547591716482E+03   -0.70169E+00   -0.11408E+01 18256   0.547E+01    0.186E+01
DAV:   3    -0.543944807498E+03    0.36469E+01   -0.62795E+00 18504   0.415E+01    0.280E+00
DAV:   4    -0.543878478743E+03    0.66329E-01   -0.89335E-01 18896   0.710E+00    0.173E+00
DAV:   5    -0.543848445250E+03    0.30033E-01   -0.19497E-01 18560   0.453E+00    0.794E-01
DAV:   6    -0.543847630842E+03    0.81441E-03   -0.62818E-02 16856   0.277E+00    0.425E-01
DAV:   7    -0.543846688391E+03    0.94245E-03   -0.16282E-02 18712   0.106E+00    0.219E-01
DAV:   8    -0.543846878809E+03   -0.19042E-03   -0.53594E-03 18584   0.665E-01    0.178E-01
DAV:   9    -0.543846675994E+03    0.20281E-03   -0.17503E-03 17840   0.506E-01    0.788E-02
DAV:  10    -0.543846752227E+03   -0.76233E-04   -0.57594E-04 16936   0.203E-01    0.630E-02
DAV:  11    -0.543846716343E+03    0.35884E-04   -0.20242E-04 14432   0.155E-01    0.232E-02
DAV:  12    -0.543846711373E+03    0.49700E-05   -0.37654E-05  8704   0.746E-02
   1 F= -.54384671E+03 E0= -.54384671E+03  d E =-.344359E-39

KV2AuO6, as DFT relaxed it:
C2/m; a 12.618, b 3.639, c 6.735, α 90.0, β 92.2, γ 90.0
K 2b 0.000 0.500 0.000
V 4i 0.719 0.500 0.671
Au 2c 0.000 0.000 0.500
O 4i 0.718 0.000 0.589
O 4i 0.910 0.000 0.248
O 4i 0.698 0.000 0.145
K has 6 O at 2.64–2.74 Å; V has 5 O at 1.59–1.95 Å, not counting any longer bonds; Au has 2 O at 2.00 Å.

The relaxation of KV2AuO6 on the coarser k-mesh, printed by the script:
step   energy/eV  volume/Å³  force/(eV/Å)  pressure/GPa  cycles
   1  -145.26719    155.653        0.4249        -0.712      12
   2   -145.2647    152.557        0.4086         0.241      12
   3  -145.27764    154.604        0.0581        -0.102      13
   4  -145.27842    154.496        0.0487         0.059      13
   5  -145.27854     154.52        0.0129         0.003      13

VASP's OSZICAR for KV2AuO6, on the final 7×4×4 k-mesh:
       N       E                     dE             d eps       ncg     rms          rms(c)
DAV:   1    -0.145517893450E+03   -0.14552E+03   -0.24487E+00 13424   0.287E+01    0.521E+00
DAV:   2    -0.145421365551E+03    0.96528E-01   -0.15211E+00 13344   0.281E+01    0.460E+00
DAV:   3    -0.145292783954E+03    0.12858E+00   -0.55525E-01 12688   0.167E+01    0.229E+00
DAV:   4    -0.145275871937E+03    0.16912E-01   -0.48463E-02 13336   0.443E+00    0.132E+00
DAV:   5    -0.145276500550E+03   -0.62861E-03   -0.96921E-03 13200   0.119E+00    0.205E-01
DAV:   6    -0.145276060059E+03    0.44049E-03   -0.13801E-03 13440   0.574E-01    0.837E-02
DAV:   7    -0.145276021690E+03    0.38369E-04   -0.60511E-04 12976   0.294E-01    0.386E-02
DAV:   8    -0.145276015835E+03    0.58549E-05   -0.72142E-05 12112   0.131E-01    0.184E-02
DAV:   9    -0.145276014660E+03    0.11746E-05   -0.95093E-06  7608   0.496E-02
   1 F= -.14527601E+03 E0= -.14527601E+03  d E =-.415963E-15

V3AuO8, as DFT relaxed it:
P-1; a 3.569, b 8.331, c 10.288, α 93.9, β 90.5, γ 90.2
V 2i 0.740 0.755 0.484
V 2i 0.199 0.534 0.279
V 2i 0.775 0.082 0.737
Au 2i 0.533 0.677 0.004
O 2i 0.246 0.716 0.172
O 2i 0.240 0.740 0.426
O 2i 0.253 0.398 0.418
O 2i 0.745 0.913 0.587
O 2i 0.265 0.431 0.687
O 2i 0.742 0.894 0.313
O 2i 0.219 0.031 0.147
O 2i 0.797 0.606 0.842
V has 5 O at 1.57–2.17 Å (uncounted ones from 2.22); Au has 2 O at 1.98–2.02 Å.

The relaxation of V3AuO8 on the coarser k-mesh, printed by the script:
step   energy/eV  volume/Å³  force/(eV/Å)  pressure/GPa  cycles
   1   -337.7398    309.158        0.8202        -1.112      15
   2  -337.74631    302.981        0.7818        -0.305      15
   3  -337.80669     303.24        0.1283         0.284      14
   4  -337.80907    307.008        0.2198        -0.354      15
   5  -337.82039    305.373        0.0843        -0.007      14
   6   -337.8225    305.209        0.0327         0.008      14

VASP's OSZICAR for V3AuO8, on the final 7×3×3 k-mesh:
       N       E                     dE             d eps       ncg     rms          rms(c)
DAV:   1    -0.366574647661E+03   -0.36657E+03   -0.50710E+01 16464   0.164E+02    0.359E+01
DAV:   2    -0.345471757421E+03    0.21103E+02   -0.53568E+01 16024   0.131E+02    0.262E+01
DAV:   3    -0.341200705063E+03    0.42711E+01   -0.26921E+01 15968   0.111E+02    0.127E+01
DAV:   4    -0.338124906187E+03    0.30758E+01   -0.54145E+00 16336   0.397E+01    0.102E+01
DAV:   5    -0.338202951904E+03   -0.78046E-01   -0.14545E+00 16768   0.171E+01    0.510E+00
DAV:   6    -0.337958810668E+03    0.24414E+00   -0.88676E-01 16544   0.153E+01    0.248E+00
DAV:   7    -0.337875030848E+03    0.83780E-01   -0.36120E-01 16344   0.101E+01    0.262E+00
DAV:   8    -0.337829179552E+03    0.45851E-01   -0.19538E-01 16128   0.601E+00    0.904E-01
DAV:   9    -0.337832769014E+03   -0.35895E-02   -0.59377E-02 16312   0.284E+00    0.570E-01
DAV:  10    -0.337833120846E+03   -0.35183E-03   -0.18405E-02 16144   0.203E+00    0.418E-01
DAV:  11    -0.337830942397E+03    0.21784E-02   -0.64608E-03 16072   0.148E+00    0.172E-01
DAV:  12    -0.337831267607E+03   -0.32521E-03   -0.31389E-03 16544   0.461E-01    0.104E-01
DAV:  13    -0.337831232367E+03    0.35240E-04   -0.81108E-04 16384   0.413E-01    0.578E-02
DAV:  14    -0.337831275634E+03   -0.43266E-04   -0.35933E-04 14944   0.229E-01    0.547E-02
DAV:  15    -0.337831253968E+03    0.21666E-04   -0.68523E-05 12072   0.145E-01    0.201E-02
DAV:  16    -0.337831251514E+03    0.24538E-05   -0.15525E-05  7976   0.628E-02
   1 F= -.33783125E+03 E0= -.33783125E+03  d E =-.795171E-12

V2O5, as DFT relaxed it:
Pmmn (origin choice 1); a 3.535, b 11.566, c 4.216, α 90.0, β 90.0, γ 90.0
V 4e 0.000 0.148 0.889
O 2a 0.000 0.000 0.994
O 4e 0.000 0.147 0.514
O 4e 0.500 0.181 0.997
V has 5 O at 1.58–2.03 Å, not counting any longer bonds.

The relaxation of V2O5 on the coarser k-mesh, printed by the script:
step   energy/eV  volume/Å³  force/(eV/Å)  pressure/GPa  cycles
   1  -155.85503    175.729        0.9727        -3.795      15
   2  -155.86744    172.226        0.9131         -2.75      12
   3  -155.90783     172.54        0.1343        -0.494      11
   4  -155.90942    172.878        0.0607         0.058      11
   5  -155.90987    172.377        0.0052         0.057      11

VASP's OSZICAR for V2O5, on the final 7×6×2 k-mesh:
       N       E                     dE             d eps       ncg     rms          rms(c)
DAV:   1    -0.158293201066E+03   -0.15829E+03   -0.44968E+00  8780   0.592E+01    0.116E+01
DAV:   2    -0.159084816279E+03   -0.79162E+00   -0.77867E+00  9096   0.842E+01    0.171E+01
DAV:   3    -0.155965296310E+03    0.31195E+01   -0.21820E+00  8944   0.608E+01    0.175E+00
DAV:   4    -0.155945410737E+03    0.19886E-01   -0.48980E-01  8976   0.554E+00    0.153E+00
DAV:   5    -0.155911216757E+03    0.34194E-01   -0.35978E-02  9376   0.473E+00    0.421E-01
DAV:   6    -0.155918952345E+03   -0.77356E-02   -0.24172E-02  9376   0.313E+00    0.796E-01
DAV:   7    -0.155912242589E+03    0.67098E-02   -0.54971E-03  9200   0.227E+00    0.275E-01
DAV:   8    -0.155912258341E+03   -0.15752E-04   -0.10602E-03  8968   0.288E-01    0.193E-01
DAV:   9    -0.155912003309E+03    0.25503E-03   -0.26191E-04  8968   0.332E-01    0.113E-01
DAV:  10    -0.155911958335E+03    0.44974E-04   -0.56859E-05  8024   0.788E-02    0.892E-02
DAV:  11    -0.155911886088E+03    0.72247E-04   -0.10228E-04  8692   0.196E-01    0.268E-02
DAV:  12    -0.155911882651E+03    0.34368E-05   -0.13536E-05  5024   0.466E-02
   1 F= -.15591188E+03 E0= -.15591188E+03  d E =-.622249E-29

KVO3, as DFT relaxed it:
Pbcm; a 5.114, b 10.578, c 5.612, α 90.0, β 90.0, γ 90.0
K 4d 0.062 0.896 0.750
V 4d 0.472 0.159 0.750
O 4d 0.399 0.518 0.750
O 4d 0.850 0.649 0.750
O 4c 0.587 0.250 0.000
K has 8 O at 2.69–3.05 Å; V has 4 O at 1.64–1.80 Å.

The relaxation of KVO3 on the coarser k-mesh, printed by the script:
step   energy/eV  volume/Å³  force/(eV/Å)  pressure/GPa  cycles
   1  -216.53101    313.256        0.6052        -2.614      12
   2  -216.55846    307.031        0.5983        -2.013      12
   3  -216.58873     301.54        0.0584         0.269      12
   4  -216.59528    303.943        0.1029           0.2      14
   5  -216.59737    303.601         0.007        -0.043      12

VASP's OSZICAR for KVO3, on the final 5×4×2 k-mesh:
       N       E                     dE             d eps       ncg     rms          rms(c)
DAV:   1    -0.217160517352E+03   -0.21716E+03   -0.38063E+00  6968   0.267E+01    0.589E+00
DAV:   2    -0.217344032705E+03   -0.18352E+00   -0.20704E+00  7240   0.354E+01    0.749E+00
DAV:   3    -0.216592611681E+03    0.75142E+00   -0.55094E-01  7064   0.220E+01    0.104E+00
DAV:   4    -0.216597736408E+03   -0.51247E-02   -0.10742E-01  7544   0.240E+00    0.377E-01
DAV:   5    -0.216597935530E+03   -0.19912E-03   -0.56964E-03  7544   0.712E-01    0.203E-01
DAV:   6    -0.216597802747E+03    0.13278E-03   -0.10986E-03  7408   0.432E-01    0.839E-02
DAV:   7    -0.216597790719E+03    0.12028E-04   -0.17427E-04  6392   0.127E-01    0.337E-02
DAV:   8    -0.216597784357E+03    0.63614E-05   -0.35281E-05  5024   0.103E-01    0.127E-02
DAV:   9    -0.216597783509E+03    0.84827E-06   -0.43647E-06  3360   0.512E-02
   1 F= -.21659778E+03 E0= -.21659778E+03  d E =-.485113E-51

V4Ag2O11, as DFT relaxed it:
C2/m; a 15.092, b 3.552, c 9.336, α 90.0, β 127.4, γ 90.0
V 4i 0.866 0.500 0.581
V 4i 0.648 0.500 0.149
Ag 4i 0.112 0.000 0.715
O 4i 0.002 0.500 0.697
O 4i 0.821 0.500 0.360
O 4i 0.679 0.500 0.013
O 2a 0.000 0.000 0.000
O 4i 0.656 0.000 0.217
O 4i 0.166 0.000 0.409
V has 5 O at 1.60–2.11 Å, not counting any longer bonds; Ag has 5 O at 2.31–2.36 Å.

The relaxation of V4Ag2O11 on the coarser k-mesh, printed by the script:
step   energy/eV  volume/Å³  force/(eV/Å)  pressure/GPa  cycles
   1  -200.81771    203.241        0.8861        -3.526      12
   2  -200.83733    199.189        0.8641        -2.451      14
   3  -200.86989    197.755        0.0493         0.676      14
   4  -200.87484    199.211        0.0864         -0.06      13
   5   -200.8753    198.813        0.0077        -0.061      14

VASP's OSZICAR for V4Ag2O11, on the final 7×3×3 k-mesh:
       N       E                     dE             d eps       ncg     rms          rms(c)
DAV:   1    -0.201446759443E+03   -0.20145E+03   -0.44487E+00 11384   0.313E+01    0.608E+00
DAV:   2    -0.202168410911E+03   -0.72165E+00   -0.28312E+00 11960   0.447E+01    0.106E+01
DAV:   3    -0.200865676494E+03    0.13027E+01   -0.11571E+00 12008   0.323E+01    0.104E+00
DAV:   4    -0.200875815871E+03   -0.10139E-01   -0.14118E-01 12648   0.317E+00    0.693E-01
DAV:   5    -0.200875199931E+03    0.61594E-03   -0.21563E-02 12000   0.276E+00    0.406E-01
DAV:   6    -0.200874427138E+03    0.77279E-03   -0.42792E-03 12264   0.121E+00    0.274E-01
DAV:   7    -0.200873427357E+03    0.99978E-03   -0.11097E-03 11864   0.753E-01    0.847E-02
DAV:   8    -0.200873352704E+03    0.74653E-04   -0.57939E-04 11992   0.381E-01    0.434E-02
DAV:   9    -0.200873348462E+03    0.42421E-05   -0.61723E-05 10832   0.919E-02    0.348E-02
DAV:  10    -0.200873343621E+03    0.48413E-05   -0.37869E-06  5312   0.371E-02
   1 F= -.20087334E+03 E0= -.20087334E+03  d E =-.473365E-68

The lowest states of the two searches for VAuO3, in the potential:
group  atoms  Å³/atom  meV/atom
P-1       10    13.86       0.0
P-1       10    13.86       0.0
C2/m      10    12.32       5.2
C2/m      10    12.32       5.2
Pnma      20    12.44       6.2
Pnma      20    12.44       6.2
P1        30    12.90       8.8
P1        30    12.91       8.8
Pm        30    12.77      12.4
P21/m     10    15.01      14.0
P21/m     10    15.01      14.0
Cm        20    12.68      15.3

The lowest of them:
P-1; a 3.608, b 4.527, c 8.783, α 104.8, β 90.5, γ 90.5
V 2i 0.747 0.321 0.369
Au 1e 0.500 0.500 0.000
Au 1a 0.000 0.000 0.000
O 2i 0.733 0.320 0.166
O 2i 0.747 0.969 0.367
O 2i 0.248 0.447 0.407
V has 5 O at 1.59–1.97 Å, not counting any longer bonds; Au has 2 O at 2.02–2.03 Å.

The lowest states of the two searches for VAuO4, in the potential:
group    atoms  Å³/atom  meV/atom
P21/c       24    12.66       0.0
P21/c       24    12.66       0.0
C2/c        12    11.87      23.3
C2/c        12    11.86      23.3
P1          24    12.81      31.8
P1          24    12.81      31.8
P212121     24    13.18      34.5
P21         24    13.23      35.3
P21         24    13.23      35.3
Pnma        24    13.35      37.9
Pnma        24    13.35      37.9
Cm          36    13.45      39.4

The lowest of them:
P21/c; a 5.447, b 9.853, c 6.933, α 90.0, β 125.3, γ 90.0
V 4e 0.301 0.751 0.838
Au 2c 0.000 0.500 0.000
Au 2a 0.000 0.500 0.500
O 4e 0.028 0.905 0.764
O 4e 0.360 0.594 0.758
O 4e 0.820 0.319 0.974
O 4e 0.370 0.309 0.480
V has 5 O at 1.59–1.98 Å, not counting any longer bonds; Au has 4 O at 1.96–1.99 Å.

The lowest states of the two searches for V3AuO8, in the potential:
group  atoms  Å³/atom  meV/atom
P-1       24    12.88       0.0
P-1       24    12.89       0.0
P1        24    13.00       3.9
P1        24    13.01       3.9
P1        24    13.85       5.2
P1        24    13.85       5.2
P-1       24    13.13       5.9
P-1       24    12.90       6.6
P1        24    13.90       7.4
P2/c      24    11.45       7.5
P21       24    12.61       8.9
P1        24    13.40      11.1

The lowest of them:
P-1; a 3.608, b 8.328, c 10.320, α 85.6, β 89.3, γ 90.0
V 2i 0.261 0.248 0.483
V 2i 0.809 0.463 0.277
V 2i 0.206 0.916 0.734
Au 2i 0.472 0.324 0.005
O 2i 0.757 0.286 0.171
O 2i 0.762 0.262 0.423
O 2i 0.746 0.602 0.420
O 2i 0.253 0.087 0.584
O 2i 0.734 0.565 0.688
O 2i 0.264 0.107 0.312
O 2i 0.797 0.971 0.150
O 2i 0.210 0.394 0.842
V has 5 or 6 O at 1.58–2.19 Å (uncounted ones from 2.26); Au has 2 O at 1.99–2.01 Å.

The lowest states of the two searches for V4Au2O11, in the potential:
group  atoms  Å³/atom  meV/atom
P-1       34    12.88       0.0
P1        34    12.93      10.1
P1        34    12.94      10.1
P1        34    13.11      10.7
P1        34    13.45      11.3
P-1       34    12.90      11.4
P-1       34    12.90      11.4
P1        34    13.32      12.6
P1        34    12.91      14.6
P-1       17    12.78      14.8
P-1       34    13.62      18.5
P1        34    12.93      35.3

The lowest of them:
P-1; a 7.189, b 7.780, c 8.108, α 94.1, β 93.0, γ 104.0
V 2i 0.082 0.864 0.367
V 2i 0.201 0.312 0.374
V 2i 0.303 0.716 0.652
V 2i 0.418 0.133 0.619
Au 2i 0.338 0.333 0.975
Au 1a 0.000 0.000 0.000
Au 1d 0.500 0.000 0.000
O 2i 0.967 0.311 0.756
O 2i 0.386 0.960 0.762
O 2i 0.249 0.498 0.500
O 2i 0.105 0.037 0.237
O 2i 0.162 0.124 0.554
O 2i 0.069 0.744 0.593
O 2i 0.225 0.381 0.186
O 2i 0.343 0.893 0.443
O 2i 0.286 0.627 0.822
O 2i 0.463 0.300 0.763
O 2i 0.558 0.745 0.591
V has 5 O at 1.58–2.12 Å (uncounted ones from 2.21); Au has 2 O at 1.99–2.03 Å.

The lowest states of the two searches for V6AuO15, in the potential:
group  atoms  Å³/atom  meV/atom
P1        22    12.41       0.0
P1        22    12.68       1.1
P1        44    12.48       1.2
P1        22    13.85       1.3
P1        22    12.52       1.4
P1        22    12.40       2.3
P1        22    13.14       2.8
P1        44    13.68       3.5
P1        22    12.43       3.7
P1        22    13.66       3.8
P1        44    12.35       3.8
P1        44    12.55       4.6

The lowest of them:
P1; a 4.281, b 8.154, c 8.632, α 65.0, β 89.4, γ 88.1
V 0.507 0.032 0.959
V 0.498 0.489 0.603
V 0.513 0.710 0.890
V 0.293 0.577 0.264
V 0.290 0.348 0.978
V 0.591 0.127 0.553
Au 0.995 0.873 0.402
O 0.877 0.022 0.963
O 0.926 0.564 0.252
O 0.938 0.155 0.599
O 0.398 0.268 0.802
O 0.407 0.788 0.068
O 0.395 0.117 0.112
O 0.339 0.697 0.397
O 0.921 0.349 0.986
O 0.439 0.959 0.762
O 0.869 0.497 0.607
O 0.388 0.585 0.774
O 0.882 0.709 0.883
O 0.430 0.366 0.448
O 0.413 0.486 0.089
O 0.634 0.023 0.423
V has 4 or 5 O at 1.58–2.04 Å, not counting any longer bonds; Au has 2 O at 2.00–2.03 Å; V–V contacts of 2.78–2.91 Å.

The lowest states of the two searches for Au2O, in the potential:
group  atoms  Å³/atom  meV/atom
Cm        24    14.90       0.0
C2        24    14.74       2.3
Cm        24    14.76       5.4
C2/m      24    15.48       7.6
P-1       24    15.26       8.7
P-1       24    15.24       9.9
C2/m      24    15.10      29.1
Cm        24    15.05      30.0
P1        18    15.12      32.4
Cm        24    15.38      35.7
C2/m      12    15.01      36.1
P2/m      18    14.93      39.8

The lowest of them:
Cm; a 38.150, b 5.695, c 3.296, α 90.0, β 92.9, γ 90.0
Au 2a 0.601 0.500 0.760
Au 4b 0.681 0.250 0.932
Au 2a 0.760 0.500 0.583
Au 4b 0.524 0.251 0.994
Au 2a 0.884 0.500 0.414
Au 2a 0.884 0.000 0.417
Au 4b 0.837 0.250 0.889
Au 2a 0.978 0.000 0.468
Au 2a 0.601 0.000 0.282
Au 2a 0.761 0.000 0.105
Au 4b 0.931 0.750 0.943
Au 2a 0.978 0.500 0.471
O 4b 0.630 0.259 0.058
O 4b 0.791 0.251 0.365
O 4b 0.732 0.241 0.806
O 4b 0.571 0.249 0.501
Au has 0 to 4 O at 1.99–2.47 Å.

The lowest states of the two searches for KV4Au3O12, in the potential:
group  atoms  Å³/atom  meV/atom
R3        40    12.98       0.0
C2        20    13.72       0.7
P-1       20    13.71       1.6
P3        40    12.95       2.8
P1        40    13.00       3.9
R3        40    13.20       4.4
P1        40    13.20       6.3
P1        40    12.96       6.6
P1        20    13.82       7.5
P1        20    14.28       9.0
P-1       40    14.00      10.1
P1        20    13.94      12.8

The lowest of them:
R3; a 5.032, b 5.032, c 71.010, α 90.0, β 90.0, γ 120.0
K 3a 0.000 0.000 0.093
K 3a 0.667 0.333 0.260
V 3a 0.333 0.667 0.295
V 3a 0.333 0.667 0.129
V 3a 0.333 0.667 0.050
V 3a 0.333 0.667 0.224
V 3a 0.000 0.000 0.217
V 3a 0.667 0.333 0.057
V 3a 0.667 0.333 0.136
V 3a 0.000 0.000 0.302
Au 9b 0.006 0.339 0.176
Au 9b 0.666 0.004 0.010
O 9b 0.269 0.331 0.234
O 9b 0.396 0.997 0.068
O 9b 0.997 0.602 0.118
O 9b 0.670 0.732 0.285
O 9b 0.294 0.332 0.314
O 9b 0.379 0.001 0.148
O 9b 0.001 0.629 0.038
O 9b 0.668 0.712 0.205
K has 6 O at 2.68 Å; V has 6 O at 1.72–2.10 Å; Au has 2 O at 2.03 Å.

The lowest states of the two searches for V4AgAu3O12, in the potential:
group  atoms  Å³/atom  meV/atom
P1        20    13.79       0.0
P1        40    13.78       0.1
P-1       20    13.80       0.9
P21       40    13.80       0.9
P1        40    13.82       1.8
P-1       20    13.80       2.4
R3        40    11.99       5.4
P1        40    12.00       8.1
P1        40    12.07       8.1
P-6       40    12.15       9.9
P1        40    13.69      10.2
P1        40    12.07      10.7

The lowest of them:
P1; a 3.593, b 4.537, c 17.017, α 91.5, β 96.0, γ 90.3
V 0.410 0.869 0.314
V 0.599 0.311 0.679
V 0.165 0.093 0.811
V 0.847 0.627 0.182
Ag 0.011 0.957 0.509
Au 0.502 0.474 0.491
Au 0.991 0.469 0.994
Au 0.494 0.970 0.999
O 0.460 0.796 0.416
O 0.549 0.185 0.578
O 0.412 0.220 0.315
O 0.600 0.660 0.677
O 0.900 0.757 0.294
O 0.108 0.206 0.699
O 0.205 0.203 0.913
O 0.785 0.718 0.080
O 0.167 0.743 0.812
O 0.848 0.277 0.180
O 0.655 0.198 0.791
O 0.355 0.737 0.201
V has 5 O at 1.59–1.99 Å, not counting any longer bonds; Ag has 4 O at 2.36–2.50 Å; Au has 2 O at 1.97–2.03 Å.

The lowest states of the two searches for KV2AuO6, in the potential:
group  atoms  Å³/atom  meV/atom
C2/m      10    15.56       0.0
C2/m      10    15.56       0.0
C2/m      10    16.24       4.5
P-1       20    15.37       5.3
C2/m      20    14.21      17.1
P1        60    15.38      18.3
P1        60    15.41      18.6
P1        30    15.46      18.9
P1        30    15.68      21.7
P1        60    15.63      21.7
C2/m      30    16.27      22.6
P1        60    15.43      22.7

The lowest of them:
C2/m; a 12.515, b 3.666, c 6.786, α 90.0, β 91.3, γ 90.0
K 2b 0.000 0.500 0.000
V 4i 0.718 0.500 0.669
Au 2c 0.000 0.000 0.500
O 4i 0.719 0.000 0.590
O 4i 0.913 0.000 0.249
O 4i 0.700 0.000 0.147
K has 6 O at 2.68–2.73 Å; V has 5 O at 1.60–1.94 Å, not counting any longer bonds; Au has 2 O at 2.00 Å.

The lowest states of the two searches for KV3AgAuO9, in the potential:
group  atoms  Å³/atom  meV/atom
P-1       30    14.96       0.0
P1        60    14.37       1.7
P1        60    14.46       2.0
P-1       30    15.81       2.5
P-1       30    15.77       2.5
P1        60    14.44       2.8
P1        60    14.21       4.3
P-1       30    15.41       5.2
P-1       30    15.47       5.3
P1        30    15.92       5.8
P1        30    15.64       8.1
P1        30    16.22       8.2

The lowest of them:
P-1; a 6.794, b 8.322, c 8.934, α 72.3, β 86.0, γ 69.0
K 2i 0.695 0.839 0.205
V 2i 0.542 0.672 0.894
V 2i 0.263 0.646 0.245
V 2i 0.072 0.358 0.413
Ag 2i 0.027 0.138 0.157
Au 2i 0.707 0.077 0.564
O 2i 0.463 0.575 0.099
O 2i 0.313 0.220 0.067
O 2i 0.678 0.170 0.190
O 2i 0.061 0.599 0.401
O 2i 0.890 0.373 0.298
O 2i 0.217 0.137 0.509
O 2i 0.091 0.821 0.122
O 2i 0.286 0.401 0.271
O 2i 0.396 0.710 0.357
K has 6 O at 2.63–2.86 Å; V has 5 O at 1.61–2.05 Å, not counting any longer bonds; Ag has 5 O at 2.30–2.63 Å; Au has 2 O at 1.97–1.98 Å.

The lowest states of the two searches for KV6AgO16, in the potential:
group  atoms  Å³/atom  meV/atom
P1        48    12.52       0.0
P-1       48    12.53       0.1
P-1       24    12.43       0.4
P-1       48    13.20       7.5
P1        48    13.21       7.6
P1        48    13.03       7.6
P-1       48    13.28       7.8
P-1       48    13.22       7.9
P-1       48    13.26       8.5
Pm        48    12.29      10.5
P1        48    13.60      11.0
P1        48    13.57      11.5

The lowest of them:
P1; a 7.236, b 9.023, c 9.653, α 80.4, β 79.2, γ 78.4
K 0.902 0.028 0.963
K 0.396 0.970 0.039
V 0.544 0.178 0.268
V 0.289 0.484 0.874
V 0.056 0.861 0.449
V 0.211 0.138 0.551
V 0.468 0.513 0.128
V 0.766 0.820 0.733
V 0.042 0.182 0.268
V 0.789 0.486 0.873
V 0.556 0.860 0.451
V 0.711 0.139 0.551
V 0.968 0.516 0.127
V 0.267 0.818 0.733
Ag 0.885 0.500 0.500
Ag 0.383 0.499 0.501
O 0.764 0.170 0.318
O 0.569 0.955 0.280
O 0.018 0.523 0.919
O 0.576 0.197 0.096
O 0.298 0.609 0.711
O 0.285 0.891 0.503
O 0.341 0.315 0.834
O 0.161 0.317 0.571
O 0.105 0.682 0.430
O 0.416 0.681 0.171
O 0.482 0.108 0.499
O 0.459 0.388 0.290
O 0.722 0.802 0.905
O 0.239 0.477 0.081
O 0.692 0.045 0.721
O 0.008 0.828 0.684
O 0.264 0.172 0.318
O 0.076 0.955 0.279
O 0.519 0.522 0.920
O 0.076 0.198 0.097
O 0.796 0.611 0.711
O 0.786 0.891 0.502
O 0.842 0.318 0.831
O 0.662 0.318 0.570
O 0.604 0.682 0.431
O 0.916 0.685 0.166
O 0.982 0.108 0.498
O 0.957 0.391 0.290
O 0.224 0.801 0.904
O 0.739 0.478 0.081
O 0.186 0.044 0.721
O 0.509 0.829 0.682
K has 7 O at 2.70–2.99 Å; V has 4 or 5 O at 1.58–2.17 Å (uncounted ones from 2.19); Ag has 6 O at 2.34–2.46 Å.

The lowest states of the two searches for V3AgO8, in the potential:
group  atoms  Å³/atom  meV/atom
P21       24    12.50       0.0
P21       24    12.50       0.0
P21/m     24    11.89       3.1
P21/m     24    11.89       3.1
P-1       48    12.18       9.3
P-1       24    12.18       9.3
P-1       24    12.18       9.3
P1        48    12.18       9.4
P21       24    12.18       9.4
C2        24    12.36      12.4
C2        24    12.36      12.4
P2/c      24    11.03      15.8

The lowest of them:
P21; a 7.200, b 3.591, c 12.125, α 90.0, β 106.9, γ 90.0
V 2a 0.860 0.734 0.043
V 2a 0.189 0.738 0.572
V 2a 0.070 0.778 0.307
Ag 2a 0.504 0.733 0.183
O 2a 0.059 0.735 0.958
O 2a 0.894 0.738 0.431
O 2a 0.826 0.731 0.178
O 2a 0.388 0.737 0.677
O 2a 0.645 0.735 0.952
O 2a 0.266 0.733 0.450
O 2a 0.206 0.772 0.223
O 2a 0.987 0.744 0.674
V has 5 O at 1.61–2.17 Å (uncounted ones from 2.23); Ag has 6 O at 2.34–2.46 Å.
